# The vibrations under pressure: In2Ni3Si3, polymorph S8

The nominal charges in In2Ni3Si3 are In +3, Ni +2 and Si -4.

Settings, polymorph S8 of In2Ni3Si3
Our DFT code, 500 eV, 0 K, no spin or spin–orbit coupling; structure and forces: r²SCAN+rVV10
occupations: Gaussian smearing of 0.1 eV; no gap in r²SCAN+rVV10 on the 10×8×2 k-mesh
error bars cover: half the difference between squeezing and stretching; never the functional's error or temperature
not calculated: wave vectors other than Γ, pressures beyond these cells'

Modes at Γ under pressure, polymorph S8 of In2Ni3Si3: those with the least and the greatest Grüneisen parameter, and the one of highest frequency (one mode can be several of these)
cm⁻¹   symmetry  cm⁻¹ per GPa  Grüneisen
12.6   A         1.98 ± 0.17   15.83
282.1  A         2.31 ± 0.06   0.83
406.7  A         5.29 ± 0.18   1.31
bulk modulus from these cells: 100.7 GPa
modes that soften by more than their error bar: 0 of 93

Wall time and hardware
Our DFT code, r²SCAN+rVV10, the stress and forces of a strained cell: 32 atoms (P1 at rest), 11×8×2 k-points, 500 eV, 19 s (median of 12 runs) on one NVIDIA H100 GPU
Our DFT code, r²SCAN+rVV10, the forces in the squeezed cell: 32 atoms (P1 at rest), 10×8×2 k-points, 500 eV, 8 s (median of 193 runs) on one NVIDIA H100 GPU
Our DFT code, r²SCAN+rVV10, the forces in the stretched cell: 32 atoms (P1 at rest), 10×8×2 k-points, 500 eV, 8 s (median of 193 runs) on one NVIDIA H100 GPU
